# Tests for magnetic moments: Ca3Sc2P4O16

The nominal charges in Ca3Sc2P4O16 are Ca +2, Sc +3, P +5 and O -2.

Our DFT code, spin-polarised r²SCAN, polymorph F2 (state F2-1), seeded moments: parallel (some lines and columns)
Crystal: 50 atoms, lattice volume = 633.587 Å³
Starting moments: Σ|m| = 50 μB on 50 of 50 sites
SCF iter   1: F=-43804.684335 eV  dr2=6.92e1  M=0.000 μB ∫|m|=5.350 μB
SCF iter   2: F=-43822.350759 eV  dr2=2.92e1  M=0.000 μB ∫|m|=3.718 μB
SCF iter  10: F=-43833.493003 eV  dr2=9.22e-5  M=0.000 μB ∫|m|=0.157 μB
SCF iter  19: F=-43833.493624 eV  dr2=2.40e-11  M=0.000 μB ∫|m|=0.000 μB
SCF converged after 19 iterations
Magnetization: 0.0000 μB (168.0000 up, 168.0000 down)
Absolute magnetization: 0.0000 μB (∫|ρ↑−ρ↓|, with the PAW one-centre terms)
E sigma→0 (E₀):  -43833.493624 eV

Our DFT code, spin-polarised r²SCAN, polymorph F2 (state F2-1), seeded moments: opposed 1 (some lines and columns)
Crystal: 50 atoms, lattice volume = 633.587 Å³
Starting moments: Σ|m| = 50 μB on 50 of 50 sites
SCF iter   1: F=-43802.331168 eV  dr2=6.96e1  M=0.000 μB ∫|m|=8.589 μB
SCF iter   2: F=-43821.491701 eV  dr2=2.89e1  M=0.000 μB ∫|m|=6.739 μB
SCF iter  10: F=-43833.493391 eV  dr2=5.95e-5  M=0.000 μB ∫|m|=0.080 μB
SCF iter  19: F=-43833.493624 eV  dr2=1.25e-10  M=0.000 μB ∫|m|=0.000 μB
SCF converged after 19 iterations
Magnetization: 0.0000 μB (168.0000 up, 168.0000 down)
Absolute magnetization: 0.0000 μB (∫|ρ↑−ρ↓|, with the PAW one-centre terms)
E sigma→0 (E₀):  -43833.493624 eV

Our DFT code, spin-polarised r²SCAN, polymorph F2 (state F2-1), seeded moments: opposed 2 (some lines and columns)
Crystal: 50 atoms, lattice volume = 633.587 Å³
Starting moments: Σ|m| = 50 μB on 50 of 50 sites
SCF iter   1: F=-43802.974692 eV  dr2=6.92e1  M=0.000 μB ∫|m|=7.609 μB
SCF iter   2: F=-43821.693718 eV  dr2=2.89e1  M=0.000 μB ∫|m|=5.941 μB
SCF iter  10: F=-43833.493246 eV  dr2=6.10e-5  M=0.000 μB ∫|m|=0.105 μB
SCF iter  19: F=-43833.493624 eV  dr2=1.37e-10  M=0.000 μB ∫|m|=0.000 μB
SCF converged after 19 iterations
Magnetization: 0.0000 μB (168.0000 up, 168.0000 down)
Absolute magnetization: 0.0000 μB (∫|ρ↑−ρ↓|, with the PAW one-centre terms)
E sigma→0 (E₀):  -43833.493624 eV

Our DFT code, spin-polarised r²SCAN, polymorph F3 (state F3-1), seeded moments: parallel (some lines and columns)
Crystal: 25 atoms, lattice volume = 314.690 Å³
Starting moments: Σ|m| = 25 μB on 25 of 25 sites
SCF iter   1: F=-21902.527340 eV  dr2=3.40e1  M=0.000 μB ∫|m|=2.681 μB
SCF iter   2: F=-21911.193749 eV  dr2=1.43e1  M=0.000 μB ∫|m|=1.861 μB
SCF iter  10: F=-21916.644294 eV  dr2=4.39e-5  M=0.000 μB ∫|m|=0.079 μB
SCF iter  19: F=-21916.644610 eV  dr2=1.38e-11  M=0.000 μB ∫|m|=0.000 μB
SCF converged after 19 iterations
Magnetization: 0.0000 μB (84.0000 up, 84.0000 down)
Absolute magnetization: 0.0000 μB (∫|ρ↑−ρ↓|, with the PAW one-centre terms)
E sigma→0 (E₀):  -21916.644610 eV

Our DFT code, spin-polarised r²SCAN, polymorph F3 (state F3-1), seeded moments: opposed 1 (some lines and columns)
Crystal: 25 atoms, lattice volume = 314.690 Å³
Starting moments: Σ|m| = 25 μB on 25 of 25 sites
SCF iter   1: F=-21901.555903 eV  dr2=3.39e1  M=0.000 μB ∫|m|=4.589 μB
SCF iter   2: F=-21910.770035 eV  dr2=1.40e1  M=0.000 μB ∫|m|=3.601 μB
SCF iter  10: F=-21916.644188 eV  dr2=3.22e-5  M=0.000 μB ∫|m|=0.083 μB
SCF iter  18: F=-21916.644610 eV  dr2=1.07e-10  M=0.000 μB ∫|m|=0.000 μB
SCF converged after 18 iterations
Magnetization: 0.0000 μB (84.0000 up, 84.0000 down)
Absolute magnetization: 0.0000 μB (∫|ρ↑−ρ↓|, with the PAW one-centre terms)
E sigma→0 (E₀):  -21916.644610 eV

Our DFT code, spin-polarised r²SCAN, polymorph F3 (state F3-1), seeded moments: opposed 2 (some lines and columns)
Crystal: 25 atoms, lattice volume = 314.690 Å³
Starting moments: Σ|m| = 25 μB on 25 of 25 sites
SCF iter   1: F=-21901.749429 eV  dr2=3.39e1  M=0.000 μB ∫|m|=3.923 μB
SCF iter   2: F=-21910.886168 eV  dr2=1.40e1  M=0.000 μB ∫|m|=3.051 μB
SCF iter  10: F=-21916.644166 eV  dr2=4.03e-5  M=0.000 μB ∫|m|=0.084 μB
SCF iter  19: F=-21916.644610 eV  dr2=6.98e-11  M=0.000 μB ∫|m|=0.000 μB
SCF converged after 19 iterations
Magnetization: 0.0000 μB (84.0000 up, 84.0000 down)
Absolute magnetization: 0.0000 μB (∫|ρ↑−ρ↓|, with the PAW one-centre terms)
E sigma→0 (E₀):  -21916.644610 eV

Our DFT code, spin-polarised r²SCAN, polymorph S16, seeded moments: parallel (some lines and columns)
Crystal: 50 atoms, lattice volume = 638.164 Å³
Starting moments: Σ|m| = 50 μB on 50 of 50 sites
SCF iter   1: F=-43804.961132 eV  dr2=6.86e1  M=0.000 μB ∫|m|=5.337 μB
SCF iter   2: F=-43822.192055 eV  dr2=2.91e1  M=0.000 μB ∫|m|=3.718 μB
SCF iter  10: F=-43833.087919 eV  dr2=7.38e-5  M=0.000 μB ∫|m|=0.152 μB
SCF iter  19: F=-43833.088499 eV  dr2=1.16e-10  M=0.000 μB ∫|m|=0.000 μB
SCF converged after 19 iterations
Magnetization: 0.0000 μB (168.0000 up, 168.0000 down)
Absolute magnetization: 0.0000 μB (∫|ρ↑−ρ↓|, with the PAW one-centre terms)
E sigma→0 (E₀):  -43833.088499 eV

Our DFT code, spin-polarised r²SCAN, polymorph S16, seeded moments: opposed 1 (some lines and columns)
Crystal: 50 atoms, lattice volume = 638.164 Å³
Starting moments: Σ|m| = 50 μB on 50 of 50 sites
SCF iter   1: F=-43802.709643 eV  dr2=6.89e1  M=0.000 μB ∫|m|=8.421 μB
SCF iter   2: F=-43821.581976 eV  dr2=2.83e1  M=0.000 μB ∫|m|=6.574 μB
SCF iter  10: F=-43833.088333 eV  dr2=5.66e-5  M=0.000 μB ∫|m|=0.066 μB
SCF iter  19: F=-43833.088499 eV  dr2=1.15e-10  M=0.000 μB ∫|m|=0.000 μB
SCF converged after 19 iterations
Magnetization: 0.0000 μB (168.0000 up, 168.0000 down)
Absolute magnetization: 0.0000 μB (∫|ρ↑−ρ↓|, with the PAW one-centre terms)
E sigma→0 (E₀):  -43833.088499 eV

Our DFT code, spin-polarised r²SCAN, polymorph S16, seeded moments: opposed 2 (some lines and columns)
Crystal: 50 atoms, lattice volume = 638.164 Å³
Starting moments: Σ|m| = 50 μB on 50 of 50 sites
SCF iter   1: F=-43802.685886 eV  dr2=6.91e1  M=0.000 μB ∫|m|=7.860 μB
SCF iter   2: F=-43821.698018 eV  dr2=2.83e1  M=0.000 μB ∫|m|=6.094 μB
SCF iter  10: F=-43833.088266 eV  dr2=7.97e-5  M=0.000 μB ∫|m|=0.078 μB
SCF iter  19: F=-43833.088499 eV  dr2=1.62e-10  M=0.000 μB ∫|m|=0.000 μB
SCF converged after 19 iterations
Magnetization: 0.0000 μB (168.0000 up, 168.0000 down)
Absolute magnetization: 0.0000 μB (∫|ρ↑−ρ↓|, with the PAW one-centre terms)
E sigma→0 (E₀):  -43833.088499 eV

Our DFT code, spin-polarised r²SCAN, polymorph S19, seeded moments: parallel (some lines and columns)
Crystal: 50 atoms, lattice volume = 634.344 Å³
Starting moments: Σ|m| = 50 μB on 50 of 50 sites
SCF iter   1: F=-43804.054726 eV  dr2=6.96e1  M=0.000 μB ∫|m|=5.355 μB
SCF iter   2: F=-43821.557460 eV  dr2=3.00e1  M=0.000 μB ∫|m|=3.717 μB
SCF iter  10: F=-43833.076068 eV  dr2=1.23e-4  M=0.000 μB ∫|m|=0.168 μB
SCF iter  19: F=-43833.076784 eV  dr2=1.15e-10  M=0.000 μB ∫|m|=0.000 μB
SCF converged after 19 iterations
Magnetization: 0.0000 μB (168.0000 up, 168.0000 down)
Absolute magnetization: 0.0000 μB (∫|ρ↑−ρ↓|, with the PAW one-centre terms)
E sigma→0 (E₀):  -43833.076784 eV

Our DFT code, spin-polarised r²SCAN, polymorph S19, seeded moments: opposed 1 (some lines and columns)
Crystal: 50 atoms, lattice volume = 634.344 Å³
Starting moments: Σ|m| = 50 μB on 50 of 50 sites
SCF iter   1: F=-43801.741792 eV  dr2=7.00e1  M=0.000 μB ∫|m|=8.508 μB
SCF iter   2: F=-43820.891361 eV  dr2=2.94e1  M=0.000 μB ∫|m|=6.669 μB
SCF iter  10: F=-43833.076233 eV  dr2=8.12e-5  M=0.000 μB ∫|m|=0.131 μB
SCF iter  19: F=-43833.076784 eV  dr2=1.12e-10  M=0.000 μB ∫|m|=0.000 μB
SCF converged after 19 iterations
Magnetization: 0.0000 μB (168.0000 up, 168.0000 down)
Absolute magnetization: 0.0000 μB (∫|ρ↑−ρ↓|, with the PAW one-centre terms)
E sigma→0 (E₀):  -43833.076784 eV

Our DFT code, spin-polarised r²SCAN, polymorph S19, seeded moments: opposed 2 (some lines and columns)
Crystal: 50 atoms, lattice volume = 634.344 Å³
Starting moments: Σ|m| = 50 μB on 50 of 50 sites
SCF iter   1: F=-43801.755560 eV  dr2=7.03e1  M=0.000 μB ∫|m|=7.581 μB
SCF iter   2: F=-43820.947224 eV  dr2=2.96e1  M=0.000 μB ∫|m|=5.853 μB
SCF iter  10: F=-43833.076469 eV  dr2=8.48e-5  M=0.000 μB ∫|m|=0.092 μB
SCF iter  19: F=-43833.076784 eV  dr2=1.56e-10  M=0.000 μB ∫|m|=0.000 μB
SCF converged after 19 iterations
Magnetization: 0.0000 μB (168.0000 up, 168.0000 down)
Absolute magnetization: 0.0000 μB (∫|ρ↑−ρ↓|, with the PAW one-centre terms)
E sigma→0 (E₀):  -43833.076784 eV

Our DFT code, spin-polarised r²SCAN, polymorph S20, seeded moments: parallel (some lines and columns)
Crystal: 50 atoms, lattice volume = 648.032 Å³
Starting moments: Σ|m| = 50 μB on 50 of 50 sites
SCF iter   1: F=-43803.049213 eV  dr2=7.19e1  M=0.000 μB ∫|m|=5.367 μB
SCF iter   2: F=-43821.333407 eV  dr2=3.07e1  M=0.000 μB ∫|m|=3.738 μB
SCF iter  10: F=-43833.150715 eV  dr2=9.98e-5  M=0.000 μB ∫|m|=0.140 μB
SCF iter  19: F=-43833.151212 eV  dr2=8.33e-11  M=0.000 μB ∫|m|=0.000 μB
SCF converged after 19 iterations
Magnetization: 0.0000 μB (168.0000 up, 168.0000 down)
Absolute magnetization: 0.0000 μB (∫|ρ↑−ρ↓|, with the PAW one-centre terms)
E sigma→0 (E₀):  -43833.151212 eV

Our DFT code, spin-polarised r²SCAN, polymorph S20, seeded moments: opposed 1 (some lines and columns)
Crystal: 50 atoms, lattice volume = 648.032 Å³
Starting moments: Σ|m| = 50 μB on 50 of 50 sites
SCF iter   1: F=-43800.736529 eV  dr2=7.23e1  M=0.000 μB ∫|m|=8.442 μB
SCF iter   2: F=-43820.819373 eV  dr2=2.98e1  M=0.000 μB ∫|m|=6.633 μB
SCF iter  10: F=-43833.150434 eV  dr2=1.09e-4  M=0.000 μB ∫|m|=0.156 μB
SCF iter  19: F=-43833.151212 eV  dr2=1.69e-10  M=0.000 μB ∫|m|=0.000 μB
SCF converged after 19 iterations
Magnetization: 0.0000 μB (168.0000 up, 168.0000 down)
Absolute magnetization: 0.0000 μB (∫|ρ↑−ρ↓|, with the PAW one-centre terms)
E sigma→0 (E₀):  -43833.151212 eV

Our DFT code, spin-polarised r²SCAN, polymorph S20, seeded moments: opposed 2 (some lines and columns)
Crystal: 50 atoms, lattice volume = 648.032 Å³
Starting moments: Σ|m| = 50 μB on 50 of 50 sites
SCF iter   1: F=-43800.592324 eV  dr2=7.26e1  M=0.000 μB ∫|m|=7.789 μB
SCF iter   2: F=-43820.717287 eV  dr2=3.03e1  M=0.000 μB ∫|m|=6.056 μB
SCF iter  11: F=-43833.151152 eV  dr2=7.51e-5  M=0.000 μB ∫|m|=0.026 μB
SCF iter  20: F=-43833.151212 eV  dr2=2.08e-11  M=0.000 μB ∫|m|=0.000 μB
SCF converged after 20 iterations
Magnetization: 0.0000 μB (168.0000 up, 168.0000 down)
Absolute magnetization: 0.0000 μB (∫|ρ↑−ρ↓|, with the PAW one-centre terms)
E sigma→0 (E₀):  -43833.151212 eV

Our DFT code, spin-polarised r²SCAN, polymorph S23, seeded moments: parallel (some lines and columns)
Crystal: 50 atoms, lattice volume = 637.833 Å³
Starting moments: Σ|m| = 50 μB on 50 of 50 sites
SCF iter   1: F=-43804.811549 eV  dr2=6.86e1  M=0.000 μB ∫|m|=5.342 μB
SCF iter   2: F=-43822.084843 eV  dr2=2.91e1  M=0.000 μB ∫|m|=3.719 μB
SCF iter  10: F=-43833.027579 eV  dr2=7.92e-5  M=0.000 μB ∫|m|=0.158 μB
SCF iter  19: F=-43833.028203 eV  dr2=1.18e-10  M=0.000 μB ∫|m|=0.000 μB
SCF converged after 19 iterations
Magnetization: 0.0000 μB (168.0000 up, 168.0000 down)
Absolute magnetization: 0.0000 μB (∫|ρ↑−ρ↓|, with the PAW one-centre terms)
E sigma→0 (E₀):  -43833.028203 eV

Our DFT code, spin-polarised r²SCAN, polymorph S23, seeded moments: opposed 1 (some lines and columns)
Crystal: 50 atoms, lattice volume = 637.833 Å³
Starting moments: Σ|m| = 50 μB on 50 of 50 sites
SCF iter   1: F=-43802.535149 eV  dr2=6.90e1  M=0.000 μB ∫|m|=8.473 μB
SCF iter   2: F=-43821.481509 eV  dr2=2.83e1  M=0.000 μB ∫|m|=6.606 μB
SCF iter  10: F=-43833.027965 eV  dr2=8.37e-5  M=0.000 μB ∫|m|=0.080 μB
SCF iter  19: F=-43833.028203 eV  dr2=1.57e-10  M=0.000 μB ∫|m|=0.000 μB
SCF converged after 19 iterations
Magnetization: 0.0000 μB (168.0000 up, 168.0000 down)
Absolute magnetization: 0.0000 μB (∫|ρ↑−ρ↓|, with the PAW one-centre terms)
E sigma→0 (E₀):  -43833.028203 eV

Our DFT code, spin-polarised r²SCAN, polymorph S23, seeded moments: opposed 2 (some lines and columns)
Crystal: 50 atoms, lattice volume = 637.833 Å³
Starting moments: Σ|m| = 50 μB on 50 of 50 sites
SCF iter   1: F=-43802.942286 eV  dr2=6.88e1  M=0.000 μB ∫|m|=7.992 μB
SCF iter   2: F=-43821.588988 eV  dr2=2.85e1  M=0.000 μB ∫|m|=6.256 μB
SCF iter  10: F=-43833.028002 eV  dr2=9.77e-5  M=0.000 μB ∫|m|=0.071 μB
SCF iter  19: F=-43833.028203 eV  dr2=1.67e-10  M=0.000 μB ∫|m|=0.000 μB
SCF converged after 19 iterations
Magnetization: 0.0000 μB (168.0000 up, 168.0000 down)
Absolute magnetization: 0.0000 μB (∫|ρ↑−ρ↓|, with the PAW one-centre terms)
E sigma→0 (E₀):  -43833.028203 eV

Our DFT code, spin-polarised r²SCAN, polymorph S25, seeded moments: parallel (some lines and columns)
Crystal: 50 atoms, lattice volume = 649.988 Å³
Starting moments: Σ|m| = 50 μB on 50 of 50 sites
SCF iter   1: F=-43802.631163 eV  dr2=7.23e1  M=0.000 μB ∫|m|=5.394 μB
SCF iter   2: F=-43821.148583 eV  dr2=3.08e1  M=0.000 μB ∫|m|=3.750 μB
SCF iter  10: F=-43833.083043 eV  dr2=1.02e-4  M=0.000 μB ∫|m|=0.145 μB
SCF iter  19: F=-43833.083577 eV  dr2=9.08e-11  M=0.000 μB ∫|m|=0.000 μB
SCF converged after 19 iterations
Magnetization: 0.0000 μB (168.0000 up, 168.0000 down)
Absolute magnetization: 0.0000 μB (∫|ρ↑−ρ↓|, with the PAW one-centre terms)
E sigma→0 (E₀):  -43833.083577 eV

Our DFT code, spin-polarised r²SCAN, polymorph S25, seeded moments: opposed 1 (some lines and columns)
Crystal: 50 atoms, lattice volume = 649.988 Å³
Starting moments: Σ|m| = 50 μB on 50 of 50 sites
SCF iter   1: F=-43799.749378 eV  dr2=7.32e1  M=0.000 μB ∫|m|=8.711 μB
SCF iter   2: F=-43820.381418 eV  dr2=3.04e1  M=0.000 μB ∫|m|=6.769 μB
SCF iter  10: F=-43833.082943 eV  dr2=8.87e-5  M=0.000 μB ∫|m|=0.140 μB
SCF iter  19: F=-43833.083577 eV  dr2=2.37e-10  M=0.000 μB ∫|m|=0.000 μB
SCF converged after 19 iterations
Magnetization: 0.0000 μB (168.0000 up, 168.0000 down)
Absolute magnetization: 0.0000 μB (∫|ρ↑−ρ↓|, with the PAW one-centre terms)
E sigma→0 (E₀):  -43833.083577 eV

Our DFT code, spin-polarised r²SCAN, polymorph S25, seeded moments: opposed 2 (some lines and columns)
Crystal: 50 atoms, lattice volume = 649.988 Å³
Starting moments: Σ|m| = 50 μB on 50 of 50 sites
SCF iter   1: F=-43800.088181 eV  dr2=7.32e1  M=0.000 μB ∫|m|=7.703 μB
SCF iter   2: F=-43820.626242 eV  dr2=3.02e1  M=0.000 μB ∫|m|=6.017 μB
SCF iter  10: F=-43833.082593 eV  dr2=1.10e-4  M=0.000 μB ∫|m|=0.173 μB
SCF iter  19: F=-43833.083577 eV  dr2=2.00e-10  M=0.000 μB ∫|m|=0.000 μB
SCF converged after 19 iterations
Magnetization: 0.0000 μB (168.0000 up, 168.0000 down)
Absolute magnetization: 0.0000 μB (∫|ρ↑−ρ↓|, with the PAW one-centre terms)
E sigma→0 (E₀):  -43833.083577 eV

Our DFT code, spin-polarised r²SCAN, polymorph S9, seeded moments: parallel (some lines and columns)
Crystal: 50 atoms, lattice volume = 639.618 Å³
Starting moments: Σ|m| = 50 μB on 50 of 50 sites
SCF iter   1: F=-43804.435945 eV  dr2=6.99e1  M=0.000 μB ∫|m|=5.365 μB
SCF iter   2: F=-43822.304029 eV  dr2=2.92e1  M=0.000 μB ∫|m|=3.723 μB
SCF iter  10: F=-43833.289319 eV  dr2=1.43e-4  M=0.000 μB ∫|m|=0.129 μB
SCF iter  19: F=-43833.289762 eV  dr2=1.98e-10  M=0.000 μB ∫|m|=0.000 μB
SCF converged after 19 iterations
Magnetization: 0.0000 μB (168.0000 up, 168.0000 down)
Absolute magnetization: 0.0000 μB (∫|ρ↑−ρ↓|, with the PAW one-centre terms)
E sigma→0 (E₀):  -43833.289762 eV

Our DFT code, spin-polarised r²SCAN, polymorph S9, seeded moments: opposed 1 (some lines and columns)
Crystal: 50 atoms, lattice volume = 639.618 Å³
Starting moments: Σ|m| = 50 μB on 50 of 50 sites
SCF iter   1: F=-43802.159658 eV  dr2=7.02e1  M=0.000 μB ∫|m|=8.529 μB
SCF iter   2: F=-43821.565129 eV  dr2=2.87e1  M=0.000 μB ∫|m|=6.658 μB
SCF iter  11: F=-43833.289734 eV  dr2=4.85e-5  M=0.000 μB ∫|m|=0.013 μB
SCF iter  20: F=-43833.289762 eV  dr2=3.58e-11  M=0.000 μB ∫|m|=0.000 μB
SCF converged after 20 iterations
Magnetization: 0.0000 μB (168.0000 up, 168.0000 down)
Absolute magnetization: 0.0000 μB (∫|ρ↑−ρ↓|, with the PAW one-centre terms)
E sigma→0 (E₀):  -43833.289762 eV

Our DFT code, spin-polarised r²SCAN, polymorph S9, seeded moments: opposed 2 (some lines and columns)
Crystal: 50 atoms, lattice volume = 639.618 Å³
Starting moments: Σ|m| = 50 μB on 50 of 50 sites
SCF iter   1: F=-43802.121397 eV  dr2=7.05e1  M=0.000 μB ∫|m|=7.941 μB
SCF iter   2: F=-43821.795795 eV  dr2=2.85e1  M=0.000 μB ∫|m|=6.191 μB
SCF iter  11: F=-43833.289731 eV  dr2=4.58e-5  M=0.000 μB ∫|m|=0.015 μB
SCF iter  20: F=-43833.289762 eV  dr2=2.59e-11  M=0.000 μB ∫|m|=0.000 μB
SCF converged after 20 iterations
Magnetization: 0.0000 μB (168.0000 up, 168.0000 down)
Absolute magnetization: 0.0000 μB (∫|ρ↑−ρ↓|, with the PAW one-centre terms)
E sigma→0 (E₀):  -43833.289762 eV
